# Searches of neighbouring compositions: SrMnAg2I8

DFT here is VASP in r²SCAN+rVV10. “The potential” is a learned interatomic potential.

SrAg2I4, as DFT relaxed it:
P1; a 4.640, b 4.653, c 42.377, α 91.2, β 90.6, γ 119.8
Sr 0.699 0.393 0.664
Sr 0.354 0.749 0.331
Sr 0.047 0.044 0.997
Ag 0.078 0.140 0.810
Ag 0.661 0.301 0.851
Ag 0.738 0.488 0.477
Ag 0.321 0.648 0.517
Ag 0.282 0.690 0.184
Ag 0.119 0.104 0.144
I 0.006 0.986 0.877
I 0.733 0.456 0.784
I 0.377 0.742 0.708
I 0.368 0.695 0.953
I 0.665 0.332 0.543
I 0.393 0.804 0.451
I 0.032 0.098 0.374
I 0.021 0.044 0.620
I 0.966 0.038 0.210
I 0.434 0.756 0.118
I 0.725 0.392 0.041
I 0.675 0.401 0.287
Sr has 6 I at 3.26–3.27 Å; Ag has 4 I at 2.88–2.94 Å.

The relaxation of SrAg2I4 on the coarser k-mesh, printed by the script:
step   energy/eV  volume/Å³  force/(eV/Å)  pressure/GPa  cycles
   1  -483.39119    776.328        0.1983         0.742      13
   2  -483.40694    791.953        0.1955         0.428      14
   3  -483.47365    792.828        0.0461         0.002      16
   4  -483.47739    795.039        0.0423        -0.049      14
   5  -483.47899    794.832          0.04        -0.039      15
   6  -483.48221    793.083         0.011          0.01      16

VASP's OSZICAR for SrAg2I4, on the final 6×6×1 k-mesh:
       N       E                     dE             d eps       ncg     rms          rms(c)
DAV:   1    -0.483797573954E+03   -0.48380E+03   -0.73865E+00  8000   0.148E+01    0.212E+01
DAV:   2    -0.483741531964E+03    0.56042E-01   -0.83555E-01  8610   0.771E+00    0.117E+01
DAV:   3    -0.483732936207E+03    0.85958E-02   -0.31815E-01  9250   0.411E+00    0.116E+00
DAV:   4    -0.483724743643E+03    0.81926E-02   -0.10941E-01  8180   0.308E+00    0.906E-01
DAV:   5    -0.483725047159E+03   -0.30352E-03   -0.11231E-02  9050   0.549E-01    0.282E-01
DAV:   6    -0.483724778739E+03    0.26842E-03   -0.12230E-03  9400   0.236E-01    0.234E-01
DAV:   7    -0.483724502252E+03    0.27649E-03   -0.33075E-04  8780   0.108E-01    0.853E-02
DAV:   8    -0.483724486157E+03    0.16095E-04   -0.26882E-04  7770   0.866E-02    0.685E-02
DAV:   9    -0.483724490347E+03   -0.41901E-05   -0.16903E-05  5310   0.185E-02
   1 F= -.48372449E+03 E0= -.48372449E+03  d E =-.130969E-16

SrAgI5, as DFT relaxed it:
P21/m; a 9.166, b 4.649, c 13.210, α 90.0, β 99.3, γ 90.0
Sr 2e 0.828 0.250 0.349
Ag 2e 0.671 0.250 0.732
I 2e 0.717 0.750 0.860
I 2e 0.382 0.750 0.882
I 2e 0.061 0.750 0.880
I 2e 0.601 0.750 0.399
I 2e 0.093 0.750 0.390
Sr has 7 I at 3.26–3.40 Å; Ag has 4 I at 2.80–2.90 Å; I–I contacts of 2.94–3.13 Å.

The relaxation of SrAgI5 on the coarser k-mesh, printed by the script:
step   energy/eV  volume/Å³  force/(eV/Å)  pressure/GPa  cycles
   1  -332.24522    546.704        0.4572         0.796      12
   2  -332.28276    557.704        0.4334         0.432      16
   3  -332.42946    561.558        0.1118          0.37      14
   4  -332.45964    569.947        0.0451         0.019      15
   5  -332.45896    572.624        0.0341        -0.085      17
   6  -332.46142    570.879        0.0139         -0.03      18
   7  -332.46194    569.208        0.0059         0.017      19
   8    -332.462     569.36        0.0029          0.05      16
   9  -332.45712    573.177        0.0633        -0.183      13
  10  -332.46196    570.078        0.0076        -0.025      18
  11  -332.58982    570.078        0.2152        -0.103      11
  12  -332.60757     558.75        0.2212         0.172      15
  13  -332.69701    554.458        0.2189         0.232      13
  14  -332.76823    551.399        0.2248         0.268      14
  15  -332.76626    551.135        0.1442         0.345      13
  16  -332.79953    558.424        0.0777        -0.093      13
  17  -332.80116    556.364        0.0566          0.05      18
  18  -332.80625    555.214        0.0231        -0.009      17
  19  -332.80658    555.375        0.0126         0.035      16
  20  -332.80698    555.496        0.0082         0.007      16

VASP's OSZICAR for SrAgI5, on the final 5×3×2 k-mesh:
       N       E                     dE             d eps       ncg     rms          rms(c)
DAV:   1    -0.332886996632E+03   -0.33289E+03   -0.42782E+00  2824   0.141E+01    0.157E+01
DAV:   2    -0.332827495732E+03    0.59501E-01   -0.50750E-01  3232   0.829E+00    0.862E+00
DAV:   3    -0.332812697684E+03    0.14798E-01   -0.29865E-01  3400   0.578E+00    0.138E+00
DAV:   4    -0.332806337265E+03    0.63604E-02   -0.97800E-02  3020   0.467E+00    0.116E+00
DAV:   5    -0.332807228292E+03   -0.89103E-03   -0.17422E-02  2776   0.473E-01    0.386E-01
DAV:   6    -0.332807183682E+03    0.44610E-04   -0.31833E-03  3172   0.764E-01    0.212E-01
DAV:   7    -0.332807053185E+03    0.13050E-03   -0.55338E-04  3080   0.163E-01    0.198E-01
DAV:   8    -0.332806973568E+03    0.79616E-04   -0.32483E-04  3360   0.279E-01    0.401E-02
DAV:   9    -0.332806982630E+03   -0.90614E-05   -0.24896E-04  2896   0.844E-02    0.381E-02
DAV:  10    -0.332806979525E+03    0.31046E-05   -0.20633E-05  2320   0.351E-02
   1 F= -.33280698E+03 E0= -.33280698E+03  d E =-.169258E-80

SrAg2I6, as DFT relaxed it:
P-1; a 4.614, b 7.598, c 10.598, α 103.2, β 98.8, γ 98.5
Sr 1c 0.000 0.500 0.000
Ag 2i 0.622 0.636 0.314
I 2i 0.951 0.596 0.711
I 2i 0.638 0.882 0.563
I 2i 0.617 0.810 0.107
Sr has 6 I at 3.26–3.29 Å; Ag has 4 I at 2.81–2.89 Å; I–I contacts of 2.81 Å.

The relaxation of SrAg2I6 on the coarser k-mesh, printed by the script:
step   energy/eV  volume/Å³  force/(eV/Å)  pressure/GPa  cycles
   1   -209.8296    344.066        0.3661         0.603      10
   2  -209.83548    350.981        0.3627         0.341      13
   3  -209.85192    351.114         0.042         0.026      14
   4  -209.85211    350.933        0.0068         0.002      15

VASP's OSZICAR for SrAg2I6, on the final 5×3×3 k-mesh:
       N       E                     dE             d eps       ncg     rms          rms(c)
DAV:   1    -0.209904505591E+03   -0.20990E+03   -0.28639E+00  3568   0.132E+01    0.120E+01
DAV:   2    -0.209858905541E+03    0.45600E-01   -0.26863E-01  4396   0.842E+00    0.652E+00
DAV:   3    -0.209859126619E+03   -0.22108E-03   -0.14843E-01  4760   0.372E+00    0.829E-01
DAV:   4    -0.209854895319E+03    0.42313E-02   -0.45632E-02  4224   0.380E+00    0.711E-01
DAV:   5    -0.209855242052E+03   -0.34673E-03   -0.61798E-03  4188   0.929E-01    0.139E-01
DAV:   6    -0.209855277358E+03   -0.35307E-04   -0.47560E-04  4236   0.127E-01    0.115E-01
DAV:   7    -0.209855273402E+03    0.39568E-05   -0.41795E-05  3744   0.377E-02    0.865E-02
DAV:   8    -0.209855262340E+03    0.11062E-04   -0.62688E-05  4032   0.150E-01    0.125E-02
DAV:   9    -0.209855264898E+03   -0.25586E-05   -0.36442E-05  3680   0.299E-02    0.146E-02
DAV:  10    -0.209855262828E+03    0.20703E-05   -0.16306E-06  1888   0.356E-02
   1 F= -.20985526E+03 E0= -.20985526E+03  d E =-.598463E-12

SrAg3I7, as DFT relaxed it:
P1; a 4.603, b 4.626, c 22.902, α 86.4, β 89.9, γ 60.2
Sr 0.938 0.698 0.991
Ag 0.338 0.898 0.265
Ag 0.549 0.480 0.726
Ag 0.919 0.732 0.340
I 0.537 0.498 0.516
I 0.992 0.589 0.218
I 0.900 0.777 0.766
I 0.268 0.032 0.389
I 0.719 0.134 0.623
I 0.622 0.330 0.074
I 0.255 0.066 0.910
Sr has 6 I at 3.25–3.27 Å; Ag has 4 I at 2.78–2.95 Å; I–I contacts of 2.75 Å.

The relaxation of SrAg3I7 on the coarser k-mesh, printed by the script:
step   energy/eV  volume/Å³  force/(eV/Å)  pressure/GPa  cycles
   1  -253.30478    415.968        0.2575         0.579       9
   2  -253.30634    424.342        0.2611         0.278      11
   3   -253.3398    421.208        0.0693         0.072      15
   4  -253.34124    422.033        0.0181         0.018      14

VASP's OSZICAR for SrAg3I7, on the final 6×6×1 k-mesh:
       N       E                     dE             d eps       ncg     rms          rms(c)
DAV:   1    -0.253405852996E+03   -0.25341E+03   -0.35021E+00  4040   0.144E+01    0.133E+01
DAV:   2    -0.253367659429E+03    0.38194E-01   -0.35697E-01  4656   0.772E+00    0.765E+00
DAV:   3    -0.253365193325E+03    0.24661E-02   -0.15439E-01  4960   0.428E+00    0.102E+00
DAV:   4    -0.253360571074E+03    0.46223E-02   -0.50828E-02  4672   0.320E+00    0.777E-01
DAV:   5    -0.253360633909E+03   -0.62836E-04   -0.57795E-03  4704   0.476E-01    0.157E-01
DAV:   6    -0.253360528283E+03    0.10563E-03   -0.83722E-04  4688   0.322E-01    0.105E-01
DAV:   7    -0.253360446155E+03    0.82128E-04   -0.13110E-04  4856   0.848E-02    0.823E-02
DAV:   8    -0.253360417164E+03    0.28990E-04   -0.74945E-05  4400   0.649E-02    0.335E-02
DAV:   9    -0.253360397024E+03    0.20140E-04   -0.54054E-05  4720   0.652E-02    0.222E-02
DAV:  10    -0.253360397026E+03   -0.23811E-08   -0.26422E-05  3584   0.224E-02
   1 F= -.25336040E+03 E0= -.25336040E+03  d E =-.309662E-21

AgI, as DFT relaxed it:
F-43m; a 6.525, b 6.525, c 6.525, α 90.0, β 90.0, γ 90.0
Ag 4a 0.000 0.000 0.000
I 4d 0.250 0.250 0.750
Ag has 4 I at 2.83 Å.

The relaxation of AgI on the coarser k-mesh, printed by the script:
step  energy/eV  volume/Å³  force/(eV/Å)  pressure/GPa  cycles
   1  -43.59226      71.17             0        -0.739       9
   2  -43.59584     69.756             0        -0.172      10
   3  -43.59611     69.461             0        -0.022      13

VASP's OSZICAR for AgI, on the final 6×6×6 k-mesh:
       N       E                     dE             d eps       ncg     rms          rms(c)
DAV:   1    -0.436088111932E+02   -0.43609E+02   -0.59052E-01  1136   0.765E+00    0.126E+00
DAV:   2    -0.435981529724E+02    0.10658E-01   -0.53531E-02  1520   0.387E+00    0.850E-01
DAV:   3    -0.435986098297E+02   -0.45686E-03   -0.41455E-03  1600   0.447E-01    0.432E-01
DAV:   4    -0.435986932866E+02   -0.83457E-04   -0.10087E-03  1440   0.516E-01    0.567E-02
DAV:   5    -0.435986713208E+02    0.21966E-04   -0.21577E-04  1472   0.254E-01    0.163E-02
DAV:   6    -0.435986786501E+02   -0.73293E-05   -0.16522E-05  1456   0.249E-02    0.796E-03
DAV:   7    -0.435986804395E+02   -0.17894E-05   -0.25277E-06  1616   0.167E-02    0.172E-03
DAV:   8    -0.435986796734E+02    0.76609E-06   -0.24877E-07  1168   0.285E-03    0.565E-04
DAV:   9    -0.435986798396E+02   -0.16615E-06   -0.24091E-08   896   0.170E-03
   1 F= -.43598680E+02 E0= -.43598680E+02  d E =-.174605E-11

The lowest states of the two searches for SrMnAg3I9, in the potential:
group  atoms  Å³/atom  meV/atom
P1        28    35.29       0.0
P1        28    34.84       2.4
P1        28    34.69       3.4
Pm        28    35.04       3.5
P1        28    35.07       3.8
P-1       28    35.70       4.5
P1        14    34.93       8.9
P1        14    36.15      11.5
P1        14    34.98      12.4
P1        28    34.44      13.3
P1        28    34.57      13.5
P1        14    34.66      14.5

The lowest of them:
P1; a 8.675, b 9.306, c 12.610, α 103.9, β 90.4, γ 90.3
Sr 0.257 0.918 0.735
Sr 0.746 0.087 0.273
Mn 0.504 0.760 0.999
Mn 0.994 0.747 0.998
Ag 0.004 0.308 0.011
Ag 0.005 0.601 0.333
Ag 0.334 0.421 0.760
Ag 0.999 0.386 0.681
Ag 0.678 0.580 0.239
Ag 0.466 0.244 0.013
I 0.746 0.971 0.513
I 0.254 0.026 0.498
I 0.264 0.703 0.480
I 0.737 0.295 0.531
I 0.247 0.533 0.991
I 0.752 0.533 0.007
I 0.487 0.826 0.229
I 0.987 0.167 0.794
I 0.516 0.680 0.767
I 0.024 0.306 0.228
I 0.251 0.344 0.531
I 0.747 0.653 0.474
I 0.512 0.183 0.794
I 0.015 0.834 0.229
I 0.492 0.326 0.233
I 0.980 0.689 0.766
I 0.249 0.968 0.001
I 0.753 0.973 0.004
Sr has 7 I at 3.25–3.44 Å; Mn has 6 I at 2.82–3.05 Å; Ag has 3 or 4 I at 2.71–3.15 Å; I–I contacts of 2.89–2.96 Å.

The lowest states of the two searches for SrMnAg4I10, in the potential:
group  atoms  Å³/atom  meV/atom
P1        32    34.98       0.0
P1        32    35.14       0.6
P1        32    35.18       1.1
P1        32    35.36       2.7
P1        32    34.67       4.4
P1        32    34.70       4.7
P1        16    34.57       6.3
P1        16    34.38       6.3
P1        16    34.51       6.7
P1        16    35.03       7.3
P1        32    34.74       7.3
P1        16    35.17       8.0

The lowest of them:
P1; a 4.370, b 13.675, c 19.901, α 109.6, β 92.3, γ 90.5
Sr 0.081 0.549 0.114
Sr 0.586 0.990 0.093
Mn 0.521 0.469 0.897
Mn 0.067 0.972 0.893
Ag 0.104 0.605 0.722
Ag 0.609 0.392 0.268
Ag 0.166 0.663 0.339
Ag 0.946 0.381 0.686
Ag 0.401 0.096 0.724
Ag 0.820 0.920 0.293
Ag 0.110 0.149 0.335
Ag 0.567 0.871 0.673
I 0.082 0.822 0.747
I 0.604 0.173 0.251
I 0.578 0.383 0.128
I 0.025 0.581 0.852
I 0.575 0.518 0.631
I 0.127 0.472 0.359
I 0.080 0.118 0.038
I 0.573 0.850 0.925
I 0.491 0.682 0.545
I 0.028 0.323 0.464
I 0.455 0.317 0.753
I 0.665 0.692 0.254
I 0.094 0.876 0.160
I 0.551 0.090 0.859
I 0.891 0.022 0.630
I 0.350 0.996 0.385
I 0.565 0.640 0.030
I 0.030 0.369 0.945
I 0.938 0.203 0.549
I 0.378 0.815 0.468
Sr has 6 or 7 I at 3.21–3.71 Å; Mn has 6 I at 2.89–3.00 Å; Ag has 4 I at 2.75–3.00 Å; I–I contacts of 2.75–2.77 Å.

The lowest states of the two searches for SrMnAg5I11, in the potential:
group  atoms  Å³/atom  meV/atom
P1        18    34.76       0.0
P1        36    34.78       0.4
P1        18    34.97       0.5
P1        18    34.90       0.9
P1        18    34.56       1.5
P1        36    34.85       2.2
P1        18    35.73       4.1
P1        18    33.87       4.1
P1        18    35.59       4.7
P1        18    35.52       5.3
P1        18    35.03       5.5
P1        18    34.82       6.1

The lowest of them:
P1; a 4.359, b 10.112, c 14.336, α 82.8, β 86.4, γ 88.9
Sr 0.596 0.621 0.568
Mn 0.063 0.327 0.778
Ag 0.952 0.801 0.209
Ag 0.174 0.983 0.361
Ag 0.579 0.007 0.600
Ag 0.377 0.980 0.960
Ag 0.544 0.261 0.102
I 0.911 0.801 0.936
I 0.097 0.601 0.093
I 0.048 0.242 0.978
I 0.081 0.822 0.653
I 0.658 0.126 0.418
I 0.104 0.376 0.578
I 0.114 0.702 0.392
I 0.475 0.974 0.166
I 0.570 0.124 0.770
I 0.311 0.404 0.239
I 0.552 0.511 0.798
Sr has 7 I at 3.28–3.40 Å; Mn has 6 I at 2.84–3.02 Å; Ag has 4 or 5 I at 2.72–3.03 Å; I–I contacts of 2.90–2.97 Å.

The lowest states of the two searches for SrMnAgI7, in the potential:
group  atoms  Å³/atom  meV/atom
P1        30    38.21       0.0
P1        20    36.87       0.3
P1        20    38.30       1.5
P1        30    38.28       1.8
P1        20    38.34       2.1
P1        30    38.34       2.5
P1        20    36.67       2.9
P1        20    38.10       3.0
P1        20    37.13       3.1
P1        30    38.31       3.5
P1        20    37.70       3.6
P1        20    38.44       4.0

The lowest of them:
P1; a 7.307, b 12.204, c 13.332, α 101.9, β 90.0, γ 99.6
Sr 0.304 0.706 0.464
Sr 0.304 0.702 0.811
Sr 0.322 0.363 0.579
Mn 0.328 0.682 0.133
Mn 0.349 0.381 0.923
Mn 0.348 0.377 0.242
Ag 0.230 0.018 0.721
Ag 0.235 0.020 0.052
Ag 0.247 0.012 0.361
I 0.568 0.510 0.105
I 0.592 0.794 0.006
I 0.115 0.859 0.178
I 0.617 0.041 0.784
I 0.662 0.254 0.915
I 0.159 0.240 0.062
I 0.095 0.544 0.961
I 0.563 0.506 0.425
I 0.606 0.791 0.305
I 0.084 0.915 0.524
I 0.627 0.041 0.116
I 0.671 0.262 0.235
I 0.143 0.222 0.360
I 0.098 0.543 0.260
I 0.567 0.506 0.784
I 0.604 0.799 0.656
I 0.061 0.898 0.864
I 0.633 0.029 0.430
I 0.696 0.244 0.565
I 0.136 0.237 0.755
I 0.058 0.557 0.610
Sr has 6 I at 3.19–3.29 Å; Mn has 6 I at 2.82–2.99 Å; Ag has 4 I at 2.79–2.94 Å; I–I contacts of 2.79–3.08 Å.

The lowest states of the two searches for SrMnAg2I7, in the potential:
group  atoms  Å³/atom  meV/atom
P1        44    35.31       0.0
P1        22    35.35       0.2
P1        44    35.32       1.4
P1        44    35.31       2.8
P1        22    35.37       2.9
P1        22    35.10       3.8
Pc        44    35.11      10.4
P1        44    35.38      10.8
P1        22    35.62      10.8
P1        22    35.79      11.0
P1        22    35.65      11.1
P1        22    35.21      11.4

The lowest of them:
P1; a 8.675, b 11.833, c 16.032, α 102.6, β 97.6, γ 100.4
Sr 0.432 0.140 0.001
Sr 0.327 0.177 0.538
Sr 0.932 0.139 0.002
Sr 0.829 0.176 0.538
Mn 0.384 0.689 0.268
Mn 0.060 0.939 0.731
Mn 0.885 0.690 0.269
Mn 0.557 0.940 0.732
Ag 0.136 0.345 0.809
Ag 0.036 0.582 0.045
Ag 0.182 0.931 0.179
Ag 0.289 0.723 0.851
Ag 0.634 0.342 0.808
Ag 0.570 0.584 0.045
Ag 0.664 0.933 0.179
Ag 0.749 0.632 0.798
I 0.256 0.768 0.685
I 0.192 0.858 0.335
I 0.363 0.768 0.100
I 0.489 0.559 0.869
I 0.154 0.369 0.644
I 0.457 0.404 0.408
I 0.225 0.156 0.159
I 0.371 0.125 0.779
I 0.032 0.974 0.562
I 0.395 0.634 0.437
I 0.076 0.521 0.203
I 0.227 0.342 0.982
I 0.107 0.927 0.911
I 0.030 0.159 0.378
I 0.755 0.770 0.682
I 0.690 0.858 0.335
I 0.865 0.775 0.104
I 0.014 0.565 0.870
I 0.656 0.372 0.645
I 0.957 0.403 0.407
I 0.724 0.158 0.159
I 0.871 0.123 0.779
I 0.532 0.976 0.562
I 0.896 0.634 0.438
I 0.577 0.521 0.202
I 0.730 0.345 0.979
I 0.605 0.926 0.911
I 0.531 0.160 0.380
Sr has 7 I at 3.24–3.86 Å; Mn has 6 I at 2.82–3.06 Å; Ag has 3 to 5 I at 2.71–3.18 Å; I–I contacts of 2.82–3.02 Å.

The lowest states of the two searches for SrMnAg2I6, in the potential:
group  atoms  Å³/atom  meV/atom
P1        10    36.13       0.0
P1        30    36.14       0.0
P1        40    35.89       0.1
P1        20    35.95       0.2
P1        20    35.93       0.3
P1        60    36.06       0.4
P1        60    36.07       0.4
P1        40    36.02       0.5
P1        40    36.11       0.5
P1        20    36.14       0.5
P-1       60    36.02       0.5
P-1       40    36.08       0.5

The lowest of them:
P1; a 7.358, b 7.776, c 7.810, α 60.2, β 79.4, γ 68.7
Sr 0.933 0.005 0.020
Mn 0.936 0.337 0.352
Ag 0.726 0.740 0.694
Ag 0.196 0.582 0.692
I 0.691 0.119 0.359
I 0.677 0.723 0.059
I 0.673 0.424 0.659
I 0.195 0.244 0.057
I 0.197 0.953 0.658
I 0.178 0.555 0.355
Sr has 6 I at 3.22–3.26 Å; Mn has 6 I at 2.87–2.99 Å; Ag has 3 or 4 I at 2.75–3.28 Å.

The lowest states of the two searches for SrAgI5, in the potential:
group  atoms  Å³/atom  meV/atom
P21/m     14    39.05       0.0
P21/m     14    39.16       3.0
P21/m     14    39.14       3.1
Cm         7    38.31       7.1
P-1       14    40.56      11.1
P-1       14    40.07      11.9
P-1       14    40.00      15.7
P21/m     14    40.46      16.2
Pm        14    40.20      16.7
Cm        28    39.90      17.0
P21/m     14    39.72      17.5
P1        14    40.38      17.7

The lowest of them:
P21/m; a 9.257, b 4.624, c 12.988, α 90.0, β 100.5, γ 90.0
Sr 2e 0.826 0.250 0.351
Ag 2e 0.670 0.250 0.731
I 2e 0.728 0.750 0.857
I 2e 0.370 0.750 0.889
I 2e 0.062 0.750 0.883
I 2e 0.604 0.750 0.401
I 2e 0.087 0.750 0.387
Sr has 7 I at 3.24–3.38 Å; Ag has 4 I at 2.79–2.94 Å; I–I contacts of 2.83–3.06 Å.

The lowest states of the two searches for SrAg2I6, in the potential:
group  atoms  Å³/atom  meV/atom
P-1        9    38.23       0.0
P-1        9    38.24       0.0
P1         9    39.13       2.5
Pm        18    38.42       4.7
P1        18    38.25       7.0
P1        18    38.57       7.7
P1        18    37.59       7.8
P1        18    38.10       7.9
P1        18    38.33       7.9
P1        18    39.52       8.1
P1        18    39.48       8.1
P1        18    39.58       8.3

The lowest of them:
P-1; a 4.601, b 7.538, c 10.516, α 103.6, β 98.1, γ 99.0
Sr 1c 0.000 0.500 0.000
Ag 2i 0.617 0.629 0.311
I 2i 0.955 0.599 0.713
I 2i 0.636 0.885 0.562
I 2i 0.617 0.811 0.108
Sr has 6 I at 3.24–3.27 Å; Ag has 4 I at 2.80–2.86 Å; I–I contacts of 2.75 Å.

The lowest states of the two searches for SrAg3I7, in the potential:
group  atoms  Å³/atom  meV/atom
Cm        11    37.81       0.0
P1        22    37.75       0.1
P1        11    37.88       0.4
Cm        11    37.87       0.4
P1        22    37.89       0.4
P1        22    36.81       0.5
P1        22    37.96       0.6
P1        22    37.91       0.6
P1        11    37.89       0.8
P1        11    38.01       0.9
P1        22    37.71       1.3
P1        22    37.73       1.3

The lowest of them:
P1; a 4.592, b 4.617, c 22.649, α 87.2, β 89.9, γ 60.2
Sr 0.936 0.703 0.991
Ag 0.317 0.936 0.260
Ag 0.560 0.459 0.732
Ag 0.927 0.715 0.341
I 0.545 0.481 0.517
I 0.975 0.621 0.216
I 0.906 0.766 0.767
I 0.272 0.025 0.387
I 0.726 0.121 0.623
I 0.616 0.342 0.074
I 0.256 0.064 0.910
Sr has 6 I at 3.23–3.25 Å; Ag has 4 I at 2.75–2.91 Å; I–I contacts of 2.72 Å.

The lowest states of the two searches for SrAg2I4, in the potential:
group  atoms  Å³/atom  meV/atom
P1        21    36.97       0.0
C2/m       7    36.98       0.0
C2/m       7    37.00       0.0
R-3m       7    36.91       0.2
Cm         7    37.04       0.3
Cm         7    37.10       0.3
Cm         7    37.08       0.4
P3m1       7    37.02       0.4
Cm         7    37.01       0.4
Cm         7    37.02       0.4
P1         7    37.03       0.4
P1         7    37.05       0.4

The lowest of them:
P1; a 4.606, b 4.612, c 42.176, α 90.7, β 90.3, γ 119.9
Sr 0.697 0.389 0.664
Sr 0.361 0.745 0.331
Sr 0.041 0.052 0.997
Ag 0.058 0.103 0.809
Ag 0.679 0.342 0.852
Ag 0.723 0.453 0.475
Ag 0.338 0.680 0.519
Ag 0.319 0.709 0.185
Ag 0.082 0.084 0.142
I 0.018 0.019 0.877
I 0.719 0.427 0.784
I 0.370 0.732 0.708
I 0.368 0.710 0.953
I 0.678 0.357 0.543
I 0.383 0.776 0.451
I 0.034 0.087 0.374
I 0.024 0.048 0.620
I 0.995 0.051 0.210
I 0.405 0.743 0.118
I 0.715 0.394 0.041
I 0.688 0.403 0.287
Sr has 6 I at 3.24 Å; Ag has 4 I at 2.84–2.89 Å.

The lowest states of the two searches for SrMnI4, in the potential:
group  atoms  Å³/atom  meV/atom
P-1       24    38.82       0.0
P-1       24    38.83       0.2
P2/m      24    38.82       0.4
P-1       24    38.78       0.7
P21/m     24    38.85       0.8
P-1       24    38.98       0.8
P2/c      12    38.79       1.4
P-1       24    39.04       1.8
C2/c      24    38.88       2.0
P-1       24    38.89       2.1
P1        24    38.97       2.5
P-1       24    38.92       2.6

The lowest of them:
P-1; a 7.326, b 7.532, c 17.978, α 90.0, β 90.1, γ 110.1
Sr 2i 0.998 0.249 0.797
Sr 2i 0.001 0.750 0.930
Mn 2i 0.999 0.750 0.672
Mn 2i 0.000 0.750 0.445
I 2i 0.735 0.513 0.067
I 2i 0.244 0.512 0.665
I 2i 0.754 0.988 0.664
I 2i 0.256 0.978 0.789
I 2i 0.743 0.523 0.789
I 2i 0.733 0.011 0.933
I 2i 0.763 0.500 0.558
I 2i 0.764 0.000 0.441
Sr has 6 I at 3.22–3.27 Å; Mn has 6 I at 2.91–2.96 Å.

The lowest states of the two searches for MnAg2I6, in the potential:
group  atoms  Å³/atom  meV/atom
P21       18    34.79       0.0
P1        18    34.30       2.2
P-1       18    34.74       2.4
P-1       18    33.91       3.2
P1        18    34.08       3.6
P21       18    34.24       4.4
P1        18    34.21       4.4
P1        18    33.12       5.3
P1        18    34.09       5.6
P1        27    33.25       5.7
P1        18    33.06       6.4
P1        27    33.19       6.8

The lowest of them:
P1; a 4.296, b 7.315, c 20.226, α 99.9, β 90.0, γ 90.0
Mn 0.732 0.033 0.089
Mn 0.232 0.987 0.909
Ag 0.720 0.038 0.725
Ag 0.334 0.945 0.541
Ag 0.835 0.077 0.457
Ag 0.221 0.983 0.273
I 0.833 0.157 0.603
I 0.547 0.655 0.707
I 0.838 0.431 0.424
I 0.336 0.590 0.573
I 0.050 0.366 0.290
I 0.334 0.865 0.395
I 0.229 0.301 0.143
I 0.719 0.825 0.194
I 0.724 0.226 0.975
I 0.224 0.794 0.023
I 0.219 0.195 0.804
I 0.728 0.720 0.855
Mn has 6 I at 2.82–2.99 Å; Ag has 4 I at 2.78–2.90 Å; I–I contacts of 2.82–3.05 Å.
